# A swap for F1-4: Ba3Ta4Ga13

Its self-consistent runs, the preliminary ones and those for corrections included. Energies and band edges depend on the cutoff and k-points, and different programs and functionals share no zero
| Program | Functional | Cutoff (eV) | Cell | Å³/atom | k-points | Energy (eV) | Pressure (GPa) | Largest force (eV/Å) |
| --- | --- | --- | --- | --- | --- | --- | --- | --- |
| Our DFT code | r2scan+rvv10 | 500 | Ba6Ta8Ga26 | 21.463 | 13 | −213835.69654 | −0.001 | 0.2724 |
| Our DFT code | r2scan+rvv10 | 500 | Ba6Ta8Ga26 | 21.485 | 24 | −213835.84902 | 0.004 | 0.0070 |
| Our DFT code | r2scan+rvv10 | 500 | Ba6Ta8Ga26 | 21.485 | 40 | −213835.85430 | −0.007 | 0.0190 |
| Our DFT code | r2scan+rvv10 | 500 | Ba12Ta16Ga52 | 21.485 | 7 | −427671.73577 | 0.106 | 0.0180 |
| Our DFT code | r2scan+rvv10 (spin) | 500 | Ba12Ta16Ga52 | 21.485 | 7 | −427671.73577 | 0.106 | 0.0180 |
| Our DFT code | r2scan+rvv10 | 500 | Ba12Ta16Ga52 | 21.485 | 7 | −427671.49975 | −0.068 | 0.0132 |
| Our DFT code | r2scan+rvv10 (spin) | 500 | Ba12Ta16Ga52 | 21.485 | 7 | −427671.49975 | −0.068 | 0.0132 |
| Our DFT code | r2scan+rvv10 | 500 | Ba12Ta16Ga52 | 21.485 | 7 | −427671.37119 | −0.223 | 0.0175 |
| Our DFT code | r2scan+rvv10 (spin) | 500 | Ba12Ta16Ga52 | 21.485 | 7 | −427671.37119 | −0.223 | 0.0174 |
| Our DFT code | r2scan+rvv10 | 500 | Ba6Ta8Ga26 | 21.485 | 116 | −213835.84889 | 0.000 | 0.0193 |
| Our DFT code | r2scan+rvv10 | 500 | Ba6Ta8Ga26 | 21.485 | 24 | −213835.84902 |  |  |
| Our DFT code | r2scan+rvv10 | 500 | Ba6Ta8Ga26 | 21.485 | 13 | −213835.82160 | 0.046 | 0.0500 |
| Our DFT code | r2scan+rvv10 | 500 | Ba12Ta16Ga52 | 21.485 | 58 | −427671.78573 | 0.055 | 0.0753 |
| Our DFT code | r2scan+rvv10 | 500 | Ba12Ta16Ga52 | 21.485 | 7 | −427671.64632 | 0.033 | 0.0077 |
| Our DFT code | r2scan+rvv10 | 500 | Ba12Ta16Ga52 | 21.485 | 58 | −427671.69430 | −0.015 | 0.0490 |
| Our DFT code | r2scan+rvv10 | 500 | Ba12Ga52Ta16 | 21.485 | 7 | −427669.39706 | 0.598 | 0.0119 |
| Our DFT code | r2scan+rvv10 (spin) | 500 | Ba12Ga52Ta16 | 21.485 | 7 | −427669.39706 | 0.598 | 0.0119 |
| Our DFT code | r2scan+rvv10 | 500 | Ba12Ga52Ta16 | 21.485 | 7 | −427669.26383 | −0.103 | 0.0048 |
| Our DFT code | r2scan+rvv10 (spin) | 500 | Ba12Ga52Ta16 | 21.485 | 7 | −427669.26383 | −0.103 | 0.0047 |
| Our DFT code | r2scan+rvv10 | 500 | Ba12Ga52Ta16 | 21.485 | 7 | −427669.26565 | −0.122 | 0.0185 |
| Our DFT code | r2scan+rvv10 (spin) | 500 | Ba12Ga52Ta16 | 21.485 | 7 | −427669.26565 | −0.122 | 0.0184 |
| Our DFT code | r2scan+rvv10 | 500 | Ba12Ga52Ta16 | 21.485 | 58 | −427669.43736 | 0.562 | 0.0508 |
| Our DFT code | r2scan+rvv10 | 500 | Ba12Ga52Ta16 | 21.485 | 58 | −427669.29224 | −0.127 | 0.0356 |
| Our DFT code | r2scan+rvv10 | 500 | Ba12Ga52Ta16 | 21.485 | 58 | −427669.29813 | −0.114 | 0.0373 |
| Our DFT code | r2scan+rvv10 | 500 | Ba12Ta16Ga52 | 21.485 | 7 | −427671.64651 | 0.039 | 0.0073 |
